# Thermal conductivity of the lattice: MnV3Pd2F21, polymorph S237

The nominal charges in MnV3Pd2F21 are Mn +2, V +5, Pd +2 and F -1.

Thermal conductivity of the lattice of polymorph S237, from three-phonon and isotope scattering in the learned potential (phono3py, relaxation times, with the terms between branches)
| T (K) | Mean over directions (W/(m K)) | Share from coherence between branches |
| --- | --- | --- |
| 100 | 0.684 | 24% |
| 200 | 0.572 | 52% |
| 300 | 0.574 | 66% |
| 600 | 0.617 | 82% |
| 900 | 0.659 | 89% |

At 300 K, in W/(m K)
| Mean | Error bar | Along a | Along b | Along c | Mean with 30 nm grains |
| --- | --- | --- | --- | --- | --- |
| 0.57 | ±0.04 | 0.682 | 0.365 | 0.609 | 0.552 |

Sources of the error bar of S237, added in quadrature
| Source | Arithmetic | Change (W/(m K)) |
| --- | --- | --- |
| Mesh, carried on to an endless one | (0.574 − 0.556)/(∛(80/27) − 1) | 0.041 |
| Range of the constants | 0.551 − 0.556 | −0.005 |

Diffusivity κ/C and effusivity √(κC) of S237, from the mean conductivity and the harmonic heat capacity
| T (K) | κ (W/(m K)) | C (MJ/(m³ K)) | Diffusivity (mm²/s) | Effusivity (W √s/(m² K)) |
| --- | --- | --- | --- | --- |
| 100 | 0.684 | 1.15 | 0.595 | 890 |
| 300 | 0.574 | 2.33 | 0.246 | 1160 |
| 600 | 0.617 | 2.74 | 0.225 | 1300 |

The modes of S237 at 300 K, with medians weighted by the heat carried as particles
| Median frequency (THz) | Speed (km/s) | Lifetime (ps) | Mean free path (nm) |
| --- | --- | --- | --- |
| 1.2 | 1.02 | 1.8 | 1.6 |

Anharmonicity of S237
| T (K) | Width ÷ frequency, capped at 100%, mean by heat capacity | Heat capacity in overdamped modes | Anharmonic share of the rms force |
| --- | --- | --- | --- |
| 100 | 1.8% | 0.0% | 22% |
| 300 | 4.7% | 0.0% | 37% |
| 600 | 9.0% | 0.0% | 55% |

Limits and warnings
The bar is the mean's alone, and covers the mesh and the range of the third-order constants, but those constants weren't tested against DFT for S237. It doesn't cover the harmonic supercell's size, four-phonon scattering, the shift of frequencies with temperature or defects, which may matter more.
The formula for the coherence counts beating within one layer, chain or molecular unit as flow, even where no force joins that unit to the next. So it can overstate the conductivity across weak bonds, and with it the mean, which the bar doesn't cover.
The potential has no spins, so magnetic order, its heat capacity and its coupling to the lattice are left out.
In S237 55% of the rms force at 600 K isn't harmonic, so its values at that temperature and above are rough.
For F in S237 42% of the rms force isn't harmonic at 300 K, so that element's motion is rough from there.
No separate long-range electric term is added to the phonons, so the splitting of longitudinal from transverse optical modes is missing at Γ and rough near it.
The values are for a perfect crystal, and assume that the phase survives at each temperature.

Wall time and hardware
The test of anharmonicity, the third-order constants and phono3py's three runs, in the learned potential, for S237 (54 atoms in the cell): 1,595 s on one H100 and 20 CPU cores, both shared with up to five other calculations.






Further known sources of error: the Lorentzian lines, which overstate the terms between branches.